# More states and competing phases in DFT: Fr3Pd5

DFT here is VASP in r²SCAN+rVV10.

S2, as DFT relaxed it:
P1; a 4.544, b 9.859, c 13.084, α 85.4, β 90.0, γ 76.9
Fr 0.614 0.782 0.592
Fr 0.599 0.800 0.240
Fr 0.105 0.789 0.918
Fr 0.895 0.211 0.082
Fr 0.400 0.199 0.761
Fr 0.387 0.218 0.408
Pd 0.238 0.525 0.749
Pd 0.731 0.537 0.047
Pd 0.751 0.497 0.450
Pd 0.269 0.462 0.953
Pd 0.773 0.455 0.653
Pd 0.227 0.545 0.347
Pd 0.248 0.504 0.550
Pd 0.247 0.505 0.150
Pd 0.761 0.475 0.251
Pd 0.753 0.494 0.850
Fr has 13 to 16 neighbours at 3.11–4.87 Å; Pd has 9 to 12 neighbours at 2.62–4.18 Å.

The relaxation of S2 on the coarser k-mesh, printed by the script:
step   energy/eV  volume/Å³  force/(eV/Å)  pressure/GPa  cycles
   1  -581.67321    603.266         0.346        -1.078      17
   2  -581.70093    591.267        0.3723        -0.559      17
   3  -581.75217    584.925        0.2654         0.096      16
   4  -581.73255     585.33        0.3256         0.485      16
   5  -581.77487    590.286        0.2587        -0.097      19
   6  -581.72877    594.509        0.3591        -0.049      16
   7  -581.76412    583.893         0.312         0.206      17
   8  -581.79425    587.069        0.2235         0.073      16
   9  -581.76905    587.168         0.204         0.037      16
  10  -581.79316    586.074        0.2251        -0.009      17
  11  -581.78977    584.947        0.1695         0.079      18
  12  -581.81612    585.456        0.1797        -0.025      16
  13   -581.8171    583.694        0.1703         0.112      15
  14  -581.82928    584.612        0.0524         0.029      15
  15  -581.83049    584.019        0.0872         0.037      15
  16   -581.8305    584.019        0.0971         0.044      15
  17  -581.79653    595.761        0.2187        -0.498      16
  18  -581.81884    582.433         0.135         0.063      17
  19  -581.82413    580.296        0.1439          0.07      17
  20  -581.82831    579.506        0.1152         0.141      15
  21  -581.82398    580.519        0.1508        -0.084      15
  22  -581.82206    575.932        0.1369         0.151      15
  23  -581.82771    577.288        0.1549         0.033      15
  24  -581.82528    573.916        0.2141         0.073      15
  25  -581.83293    579.517        0.1251         0.016      16
  26  -581.83938     575.38        0.1033         0.084      15
  27  -581.83873    573.831        0.1047         0.068      14
  28  -581.84412    574.998        0.0452         0.051      15
  29   -581.8454    574.422        0.0331         0.031      14
  30  -581.84773    571.329         0.041         0.061      15
  31  -581.84774    566.287        0.0192         0.027      15
  32   -581.8495    568.259        0.0171         0.098      15
  33  -581.84962    571.139        0.0224         0.065      14
  34  -581.85009    570.545        0.0064        -0.016      15
  35  -581.83909    562.464        0.0766          0.08      15
  36  -581.85005    568.985        0.0102         0.027      15

VASP's OSZICAR for S2, on the final 8×4×3 k-mesh:
       N       E                     dE             d eps       ncg     rms          rms(c)
DAV:   1    -0.583772155353E+03   -0.58377E+03   -0.12549E+01 21780   0.318E+01    0.110E+01
DAV:   2    -0.588880359925E+03   -0.51082E+01   -0.46232E+01 23920   0.608E+01    0.242E+01
DAV:   3    -0.582270633189E+03    0.66097E+01   -0.26604E+01 21870   0.321E+01    0.805E+00
DAV:   4    -0.581924175148E+03    0.34646E+00   -0.34942E+00 24540   0.119E+01    0.437E+00
DAV:   5    -0.581857430856E+03    0.66744E-01   -0.50003E-01 24650   0.436E+00    0.268E+00
DAV:   6    -0.581798065575E+03    0.59365E-01   -0.16386E-01 24960   0.332E+00    0.177E+00
DAV:   7    -0.581786880722E+03    0.11185E-01   -0.58651E-02 24480   0.191E+00    0.114E+00
DAV:   8    -0.581780503486E+03    0.63772E-02   -0.36058E-02 24370   0.183E+00    0.587E-01
DAV:   9    -0.581781717532E+03   -0.12140E-02   -0.30386E-02 25260   0.153E+00    0.479E-01
DAV:  10    -0.581779807346E+03    0.19102E-02   -0.13292E-02 23730   0.108E+00    0.242E-01
DAV:  11    -0.581780039424E+03   -0.23208E-03   -0.22476E-03 22170   0.328E-01    0.137E-01
DAV:  12    -0.581780065270E+03   -0.25845E-04   -0.39452E-04 25220   0.179E-01    0.482E-02
DAV:  13    -0.581780050697E+03    0.14573E-04   -0.95930E-05 21670   0.114E-01    0.353E-02
DAV:  14    -0.581780044696E+03    0.60010E-05   -0.24552E-05 11240   0.697E-02    0.240E-02
DAV:  15    -0.581780041377E+03    0.33191E-05   -0.12490E-05  9390   0.391E-02
   1 F= -.58178004E+03 E0= -.58174470E+03  d E =-.706753E-01

S4, as DFT relaxed it:
P1; a 4.546, b 9.912, c 13.082, α 85.4, β 90.0, γ 77.5
Fr 0.095 0.786 0.423
Fr 0.363 0.220 0.913
Fr 0.601 0.780 0.097
Fr 0.375 0.200 0.265
Fr 0.874 0.211 0.587
Fr 0.588 0.798 0.744
Pd 0.221 0.523 0.254
Pd 0.753 0.455 0.158
Pd 0.732 0.497 0.955
Pd 0.251 0.462 0.458
Pd 0.230 0.505 0.655
Pd 0.744 0.475 0.756
Pd 0.229 0.504 0.055
Pd 0.735 0.493 0.355
Pd 0.716 0.535 0.551
Pd 0.210 0.545 0.852
Fr has 13 to 16 neighbours at 3.11–4.97 Å; Pd has 9 to 12 neighbours at 2.62–4.18 Å.

The relaxation of S4 on the coarser k-mesh, printed by the script:
step   energy/eV  volume/Å³  force/(eV/Å)  pressure/GPa  cycles
   1  -581.72841    585.876        0.3298        -1.017      14
   2  -581.74154     574.21         0.349        -0.444      17
   3  -581.80082    570.872        0.2831         0.159      16
   4  -581.78978    572.756        0.3221         0.261      16
   5  -581.79838    575.972        0.2747         0.025      16
   6  -581.79397    579.737        0.1963        -0.247      16
   7  -581.78708    569.714        0.3302         0.191      18
   8  -581.78093    571.548        0.3123         0.136      17
   9  -581.79001    577.036        0.3159        -0.213      16
  10  -581.83603    570.649        0.2201         0.123      16
  11  -581.83947    574.987        0.1254         -0.11      16
  12  -581.83503    573.721        0.1381         0.016      15
  13  -581.84633    572.622        0.1185         0.043      15
  14  -581.84634    572.657        0.0809         0.088      15
  15  -581.84856    573.976        0.0922        -0.025      15
  16  -581.85028    573.725        0.0246        -0.003      15
  17   -581.8506     573.47        0.0193         0.025      17

VASP's OSZICAR for S4, on the final 8×4×3 k-mesh:
       N       E                     dE             d eps       ncg     rms          rms(c)
DAV:   1    -0.584078978602E+03   -0.58408E+03   -0.11781E+01 21632   0.337E+01    0.122E+01
DAV:   2    -0.590746677351E+03   -0.66677E+01   -0.58487E+01 23464   0.688E+01    0.278E+01
DAV:   3    -0.582658027073E+03    0.80887E+01   -0.26518E+01 21576   0.347E+01    0.975E+00
DAV:   4    -0.581997629110E+03    0.66040E+00   -0.49269E+00 22968   0.146E+01    0.504E+00
DAV:   5    -0.581872332229E+03    0.12530E+00   -0.79756E-01 24432   0.622E+00    0.291E+00
DAV:   6    -0.581794618069E+03    0.77714E-01   -0.24075E-01 23752   0.432E+00    0.191E+00
DAV:   7    -0.581784470742E+03    0.10147E-01   -0.85600E-02 24804   0.220E+00    0.120E+00
DAV:   8    -0.581782605053E+03    0.18657E-02   -0.53941E-02 22752   0.234E+00    0.833E-01
DAV:   9    -0.581779480442E+03    0.31246E-02   -0.36888E-02 23392   0.188E+00    0.467E-01
DAV:  10    -0.581778398845E+03    0.10816E-02   -0.11100E-02 24776   0.101E+00    0.223E-01
DAV:  11    -0.581778536261E+03   -0.13742E-03   -0.32116E-03 23928   0.479E-01    0.149E-01
DAV:  12    -0.581778579600E+03   -0.43339E-04   -0.66262E-04 22288   0.300E-01    0.704E-02
DAV:  13    -0.581778588863E+03   -0.92628E-05   -0.17291E-04 19848   0.160E-01    0.456E-02
DAV:  14    -0.581778570292E+03    0.18571E-04   -0.66907E-05 17688   0.105E-01    0.283E-02
DAV:  15    -0.581778565995E+03    0.42964E-05   -0.17981E-05 10640   0.513E-02
   1 F= -.58177857E+03 E0= -.58174317E+03  d E =-.707866E-01

S5, as DFT relaxed it:
P21/m; a 9.349, b 4.537, c 13.131, α 90.0, β 90.1, γ 90.0
Fr 2e 0.796 0.250 0.940
Fr 2e 0.791 0.750 0.607
Fr 2e 0.801 0.750 0.259
Pd 2e 0.536 0.750 0.050
Pd 2e 0.542 0.250 0.349
Pd 2e 0.531 0.250 0.750
Pd 2e 0.499 0.750 0.850
Pd 2e 0.497 0.750 0.449
Fr has 13 to 16 neighbours at 3.11–4.93 Å; Pd has 9 to 12 neighbours at 2.63–4.21 Å.

The relaxation of S5 on the coarser k-mesh, printed by the script:
step   energy/eV  volume/Å³  force/(eV/Å)  pressure/GPa  cycles
   1  -581.71548    595.373        0.3264        -1.043      14
   2   -581.7242     583.53        0.3999        -0.539      17
   3  -581.78987    573.298        0.2106         0.168      16
   4  -581.79531     578.94        0.2089         0.253      16
   5   -581.8221    585.513        0.1323        -0.167      16
   6  -581.80398    580.121        0.1918        -0.006      17
   7  -581.81993    577.532        0.1689         0.154      17
   8  -581.82482    577.851        0.1473         0.096      15
   9  -581.83609    579.038         0.099         0.072      16
  10  -581.82172    578.737        0.1441         0.041      17
  11  -581.83877    580.827        0.0787        -0.053      15
  12  -581.83865    577.605        0.0829         0.079      15
  13  -581.84512    577.642        0.0524         0.064      14
  14  -581.84635    578.072        0.0455         0.036      15
  15  -581.84791    577.301        0.0287         0.027      17
  16  -581.84982     575.65        0.0285         0.028      16
  17  -581.85483    569.503        0.0578         0.115      14
  18  -581.85483    569.503        0.0568         0.149      16
  19  -581.82463    580.946        0.2181        -0.271      16
  20  -581.83136    570.037        0.1364         0.095      17
  21  -581.85112    571.164        0.1446        -0.111      15
  22  -581.85419    571.158        0.0781        -0.069      15
  23  -581.84606    566.187        0.1178         0.158      15
  24  -581.84897    565.901        0.1672         0.076      15
  25   -581.8517    568.051        0.1167        -0.017      15
  26  -581.85913     563.41        0.1104         0.205      14
  27  -581.85784    564.045        0.0896         0.017      15
  28  -581.86405    565.681        0.0297        -0.001      15
  29  -581.86632    564.095        0.0304        -0.008      16
  30  -581.86486    555.216        0.1193          0.12      15
  31  -581.87078     557.75        0.0463         0.092      16
  32  -581.87214     556.87        0.0306         0.037      14
  33   -581.8728    554.345        0.0211         0.077      17
  34  -581.87334    556.027        0.0168         0.064      14
  35  -581.87333    558.042        0.0179         0.021      14
  36  -581.81986    558.042         0.102         0.036      14
  37  -581.76282     569.27        0.3425        -0.674      16
  38  -581.75887    562.439         0.221         0.104      15
  39  -581.80755    558.178        0.1743         0.071      16
  40  -581.79652    559.601        0.2364        -0.063      15
  41  -581.82053    558.694        0.1291         0.052      15
  42  -581.80182    557.369        0.1818         0.047      14
  43  -581.81449    559.543        0.1094        -0.027      15
  44  -581.81597    557.341        0.1444         0.094      15
  45  -581.80526    557.897        0.1846         0.034      15
  46   -581.8233    558.428        0.0583         0.006      15
  47  -581.82207    557.379        0.0892          0.05      15
  48  -581.82505     557.48        0.0342         0.066      15
  49   -581.8255    557.994        0.0346         0.027      17
  50  -581.82585    557.823        0.0121        -0.016      16
  51  -581.82554     556.62        0.0213         0.007      15
  52  -581.86769    557.823        0.1069         0.018      16
  53  -581.83973    546.716         0.268         0.589      18
  54  -581.80836    558.937        0.2677        -0.261      16
  55  -581.84314    558.159         0.232        -0.116      15
  56  -581.85357    553.989        0.2038         0.182      15
  57  -581.84716    555.413        0.2422         0.064      15
  58  -581.86855    557.089        0.1053        -0.031      15
  59  -581.86938    556.426        0.1199         0.049      15
  60  -581.86676    556.306        0.0974         0.099      15
  61  -581.86562    557.163        0.1395        -0.033      15
  62  -581.87305     556.97        0.0412         0.033      14
  63  -581.87328    556.917          0.04         0.054      14
  64  -581.87268    557.883        0.0617         0.006      15
  65  -581.87385     557.52        0.0252        -0.014      15
  66  -581.87428    556.888        0.0195         0.053      15
  67  -581.87415    557.192        0.0177         0.039      17
  68  -581.81996    557.192        0.1142          0.05      14
  69  -581.77756    568.396        0.3043        -0.489      17
  70  -581.76823    559.175        0.2187         0.245      16
  71  -581.81537    556.133         0.125         0.115      16
  72  -581.80462    562.285        0.2381        -0.188      15
  73  -581.81355    557.873        0.1222         0.043      17
  74   -581.8089    558.551         0.147         0.006      15
  75  -581.81478    557.134        0.1239         0.086      15
  76  -581.81295    558.111        0.1107        -0.006      16
  77  -581.82116      558.3        0.0759         0.001      14
  78   -581.8218    557.177        0.1003         0.077      14
  79  -581.82465    557.802        0.0418          0.01      15
  80  -581.82391    556.937        0.0677         0.088      15
  81  -581.82606    557.996        0.0227        -0.001      18
  82   -581.8258    556.999          0.02         0.034      17

VASP's OSZICAR for S5, on the final 7×4×3 k-mesh:
       N       E                     dE             d eps       ncg     rms          rms(c)
DAV:   1    -0.582886163833E+03   -0.58289E+03   -0.80649E+00 18540   0.257E+01    0.770E+00
DAV:   2    -0.585379298286E+03   -0.24931E+01   -0.24710E+01 20240   0.464E+01    0.168E+01
DAV:   3    -0.581887003324E+03    0.34923E+01   -0.15944E+01 19360   0.265E+01    0.473E+00
DAV:   4    -0.581890401077E+03   -0.33978E-02   -0.16692E+00 21180   0.768E+00    0.277E+00
DAV:   5    -0.581877213036E+03    0.13188E-01   -0.21431E-01 21460   0.274E+00    0.186E+00
DAV:   6    -0.581859852674E+03    0.17360E-01   -0.59215E-02 21420   0.219E+00    0.122E+00
DAV:   7    -0.581852699702E+03    0.71530E-02   -0.43246E-02 20690   0.198E+00    0.752E-01
DAV:   8    -0.581849551317E+03    0.31484E-02   -0.24183E-02 21140   0.166E+00    0.356E-01
DAV:   9    -0.581850530931E+03   -0.97961E-03   -0.12998E-02 21730   0.109E+00    0.332E-01
DAV:  10    -0.581849780573E+03    0.75036E-03   -0.47914E-03 19750   0.758E-01    0.183E-01
DAV:  11    -0.581849894444E+03   -0.11387E-03   -0.86761E-04 21380   0.214E-01    0.793E-02
DAV:  12    -0.581849907210E+03   -0.12766E-04   -0.21159E-04 20320   0.177E-01    0.374E-02
DAV:  13    -0.581849892403E+03    0.14807E-04   -0.46408E-05 15220   0.967E-02    0.263E-02
DAV:  14    -0.581849889639E+03    0.27635E-05   -0.12089E-05  8170   0.398E-02
   1 F= -.58184989E+03 E0= -.58182580E+03  d E =-.481837E-01

S11, as DFT relaxed it:
P1; a 4.540, b 9.370, c 13.135, α 90.0, β 90.0, γ 90.0
Fr 0.695 0.195 0.937
Fr 0.197 0.200 0.605
Fr 0.196 0.188 0.258
Fr 0.696 0.779 0.393
Fr 0.197 0.785 0.060
Fr 0.696 0.792 0.741
Pd 0.196 0.453 0.048
Pd 0.696 0.447 0.348
Pd 0.697 0.460 0.749
Pd 0.196 0.520 0.249
Pd 0.696 0.526 0.949
Pd 0.197 0.533 0.649
Pd 0.197 0.492 0.849
Pd 0.196 0.493 0.449
Pd 0.697 0.487 0.549
Pd 0.696 0.487 0.149
Fr has 13 to 16 neighbours at 3.11–4.92 Å; Pd has 9 to 12 neighbours at 2.63–4.22 Å.

The relaxation of S11 on the coarser k-mesh, printed by the script:
step   energy/eV  volume/Å³  force/(eV/Å)  pressure/GPa  cycles
   1  -581.71014    597.592        0.3327        -1.055      16
   2  -581.72777    585.702        0.3974        -0.502      17
   3  -581.80974    577.915        0.2423         0.167      16
   4  -581.78344    580.932        0.3499         0.189      17
   5   -581.8111    584.109        0.2194        -0.019      15
   6   -581.7903    587.626         0.267         -0.19      16
   7  -581.80019    580.014        0.3027         0.065      17
   8  -581.81199    577.481        0.2387          0.19      16
   9  -581.77744    581.998        0.2926        -0.048      16
  10  -581.80113    584.365         0.215        -0.164      17
  11  -581.81823    579.374        0.2018         0.081      15
  12  -581.79999    582.994        0.2645        -0.061      16
  13  -581.83615    580.881        0.1818        -0.053      16
  14  -581.84501    579.867        0.0983         0.037      15
  15  -581.84714    579.198        0.0913          0.06      14
  16  -581.85146    580.158        0.0672        -0.024      15
  17  -581.85667    579.162        0.0496         0.028      15
  18  -581.86181     578.36        0.0548         0.062      15
  19  -581.87193    576.873        0.0712         0.035      16
  20  -581.84539    576.873        0.0681         0.045      15
  21   -581.7797    565.393        0.4316         0.787      17
  22  -581.84139    574.104        0.1253         0.115      17
  23  -581.82183    572.793         0.208          0.14      15
  24  -581.84245    573.074        0.1451         0.012      15
  25  -581.84924    573.397        0.1029         0.004      14
  26  -581.83429    570.548        0.1748         0.107      15
  27  -581.84582    574.005        0.1104        -0.003      15
  28  -581.83827    570.683        0.1979         0.088      15
  29  -581.85484    571.712        0.0481         0.044      15
  30   -581.8572    570.549        0.0477         0.026      15
  31  -581.85885    569.698        0.0389         0.044      16
  32  -581.86239    567.116        0.0406         0.049      15
  33    -581.869    561.366        0.0563         0.042      14
  34  -581.87095    554.362        0.0417         0.107      15
  35  -581.87311    558.951        0.0236         0.017      14
  36  -581.87359    557.795        0.0135         0.021      15
  37   -581.8203    557.795         0.097         0.048      13
  38  -581.79077    569.016        0.1715        -0.534      16
  39  -581.78701    562.002        0.1521         0.141      15
  40  -581.81665    558.088        0.1116         0.044      15
  41  -581.80458        561        0.1862        -0.108      14
  42  -581.80593    559.433        0.1446        -0.004      15
  43  -581.80881    559.443        0.1889         0.073      15
  44  -581.81144    561.138        0.1244        -0.144      14
  45  -581.81273    558.071        0.1231         0.093      16
  46  -581.81768    558.927        0.1214        -0.027      14
  47  -581.81676    559.457        0.1717         0.005      14
  48  -581.80993    560.876        0.1594        -0.095      14
  49  -581.82394    557.558        0.0482         0.041      15
  50  -581.82578    558.892        0.0388          0.02      15
  51  -581.82612    558.783        0.0115        -0.013      17

VASP's OSZICAR for S11, on the final 7×4×3 k-mesh:
       N       E                     dE             d eps       ncg     rms          rms(c)
DAV:   1    -0.583289455898E+03   -0.58329E+03   -0.95067E+00 18710   0.287E+01    0.942E+00
DAV:   2    -0.587222478488E+03   -0.39330E+01   -0.38207E+01 20490   0.545E+01    0.210E+01
DAV:   3    -0.582103588641E+03    0.51189E+01   -0.22279E+01 18910   0.299E+01    0.661E+00
DAV:   4    -0.581939034220E+03    0.16455E+00   -0.26621E+00 21460   0.100E+01    0.357E+00
DAV:   5    -0.581903656460E+03    0.35378E-01   -0.35336E-01 21690   0.354E+00    0.226E+00
DAV:   6    -0.581863735393E+03    0.39921E-01   -0.10757E-01 21760   0.271E+00    0.145E+00
DAV:   7    -0.581853101095E+03    0.10634E-01   -0.53374E-02 21250   0.192E+00    0.854E-01
DAV:   8    -0.581849666471E+03    0.34346E-02   -0.25321E-02 21180   0.162E+00    0.397E-01
DAV:   9    -0.581850288535E+03   -0.62206E-03   -0.75795E-03 20100   0.756E-01    0.277E-01
DAV:  10    -0.581850052048E+03    0.23649E-03   -0.33156E-03 19230   0.647E-01    0.195E-01
DAV:  11    -0.581850102101E+03   -0.50053E-04   -0.80107E-04 20510   0.241E-01    0.850E-02
DAV:  12    -0.581850134963E+03   -0.32862E-04   -0.23282E-04 22010   0.165E-01    0.400E-02
DAV:  13    -0.581850116400E+03    0.18564E-04   -0.82721E-05 16030   0.134E-01    0.265E-02
DAV:  14    -0.581850114327E+03    0.20728E-05   -0.11973E-05  7840   0.436E-02
   1 F= -.58185011E+03 E0= -.58182612E+03  d E =-.479880E-01

S18, as DFT relaxed it:
P1; a 5.239, b 10.693, c 11.519, α 64.3, β 82.4, γ 78.2
Fr 0.022 0.221 0.271
Fr 0.648 0.221 0.942
Fr 0.344 0.219 0.607
Fr 0.334 0.804 0.040
Fr 0.661 0.807 0.372
Fr 0.963 0.804 0.711
Pd 0.840 0.491 0.590
Pd 0.444 0.477 0.194
Pd 0.326 0.538 0.572
Pd 0.922 0.547 0.167
Pd 0.642 0.494 0.386
Pd 0.131 0.530 0.373
Pd 0.530 0.546 0.767
Pd 0.238 0.508 0.983
Pd 0.735 0.518 0.979
Pd 0.050 0.480 0.792
Fr has 11 or 13 neighbours at 3.11–5.12 Å; Pd has 9 or 10 neighbours at 2.62–3.97 Å.

The relaxation of S18 on the coarser k-mesh, printed by the script:
step   energy/eV  volume/Å³  force/(eV/Å)  pressure/GPa  cycles
   1   -581.6057    616.615        0.3069        -0.821      14
   2  -581.59761    604.322        0.3738        -0.494      15
   3   -581.6897    613.228         0.347         -0.44      16
   4  -581.77001    600.426        0.3148        -0.021      15
   5  -581.75425    588.629        0.3269         0.203      16
   6  -581.76824    588.859        0.3606         0.116      16
   7  -581.76908    581.616        0.3874         0.236      17
   8  -581.80921     571.64         0.271         0.357      17
   9  -581.82518    580.127        0.2073        -0.047      15
  10  -581.82663    579.447        0.3408         -0.14      16
  11  -581.83898    564.831        0.1703         0.306      16
  12  -581.85464    566.847        0.1668         0.136      14
  13  -581.85904    572.926        0.1211        -0.181      15
  14  -581.86655    565.993        0.0774         0.007      14
  15   -581.8666    562.871        0.0578         0.134      17
  16  -581.86723    569.176         0.076        -0.043      14
  17  -581.86938    568.574        0.0432        -0.052      13
  18  -581.87003    567.849        0.0486        -0.025      16
  19  -581.87052    567.069        0.0419        -0.001      16
  20  -581.85833    561.164        0.1199         0.271      15
  21  -581.87139    566.895        0.0377         0.034      15
  22  -581.87165    566.799        0.0191         0.044      16
  23   -581.8916    566.799        0.0328         0.046      14
  24  -581.87769    578.173        0.0959        -0.342      16
  25  -581.88573    563.647        0.1621         0.108      15
  26  -581.88952    567.108        0.1034         0.022      13
  27  -581.88886    566.404         0.079        -0.014      14
  28  -581.89254    567.263         0.088         0.006      14
  29  -581.89009    569.161        0.0808        -0.083      13
  30   -581.8853    568.319        0.1185        -0.037      14
  31  -581.89341    567.766         0.057         -0.02      13
  32  -581.89249    567.332        0.0724        -0.042      14
  33  -581.89403    566.742        0.0295         0.046      14
  34  -581.89475    568.135         0.033        -0.001      14
  35   -581.8946    568.828        0.0571        -0.011      13
  36  -581.89497    569.614        0.0383         0.181      13
  37  -581.85515    580.249        0.3835        -0.181      16
  38  -581.89386    571.317        0.0393        -0.076      15
  39  -581.89484    570.546        0.0187        -0.043      18
  40  -581.89503    568.937        0.0241        -0.058      15
  41   -581.8943     566.28        0.0564          0.04      15
  42  -581.89536     567.81        0.0337         0.103      14
  43  -581.89555    568.482        0.0181        -0.007      16

VASP's OSZICAR for S18, on the final 7×4×3 k-mesh:
       N       E                     dE             d eps       ncg     rms          rms(c)
DAV:   1    -0.582143196643E+03   -0.58214E+03   -0.46038E+00 16790   0.168E+01    0.436E+00
DAV:   2    -0.582137053243E+03    0.61434E-02   -0.42756E+00 21740   0.199E+01    0.478E+00
DAV:   3    -0.581871413287E+03    0.26564E+00   -0.17761E+00 19760   0.118E+01    0.169E+00
DAV:   4    -0.581865191076E+03    0.62222E-02   -0.25083E-01 19570   0.412E+00    0.135E+00
DAV:   5    -0.581863657853E+03    0.15332E-02   -0.52947E-02 17320   0.226E+00    0.104E+00
DAV:   6    -0.581863813362E+03   -0.15551E-03   -0.26103E-02 19990   0.176E+00    0.632E-01
DAV:   7    -0.581863912226E+03   -0.98864E-04   -0.25105E-02 19500   0.186E+00    0.380E-01
DAV:   8    -0.581862323581E+03    0.15886E-02   -0.95193E-03 22490   0.105E+00    0.167E-01
DAV:   9    -0.581862450448E+03   -0.12687E-03   -0.19697E-03 21030   0.306E-01    0.781E-02
DAV:  10    -0.581862460145E+03   -0.96965E-05   -0.25980E-04 20970   0.129E-01    0.524E-02
DAV:  11    -0.581862461037E+03   -0.89229E-06   -0.43361E-05 15360   0.782E-02
   1 F= -.58186246E+03 E0= -.58184099E+03  d E =-.429397E-01

S25, as DFT relaxed it:
P1; a 5.240, b 10.655, c 11.517, α 63.8, β 82.4, γ 78.1
Fr 0.019 0.219 0.269
Fr 0.648 0.220 0.939
Fr 0.335 0.216 0.605
Fr 0.334 0.806 0.034
Fr 0.654 0.809 0.368
Fr 0.960 0.807 0.705
Pd 0.843 0.491 0.592
Pd 0.446 0.478 0.197
Pd 0.329 0.535 0.575
Pd 0.924 0.548 0.169
Pd 0.645 0.492 0.390
Pd 0.133 0.532 0.374
Pd 0.531 0.548 0.769
Pd 0.239 0.509 0.984
Pd 0.737 0.518 0.981
Pd 0.053 0.478 0.796
Fr has 11 or 13 neighbours at 3.12–5.03 Å; Pd has 9 or 10 neighbours at 2.62–3.91 Å.

The relaxation of S25 on the coarser k-mesh, printed by the script:
step   energy/eV  volume/Å³  force/(eV/Å)  pressure/GPa  cycles
   1   -581.6057    616.615        0.3069        -0.821      14
   2  -581.59785    604.321        0.3795        -0.494      15
   3  -581.70514    611.917        0.2749        -0.421      16
   4  -581.77111    599.587           0.3         0.005      16
   5   -581.7542    588.275        0.3085          0.23      17
   6  -581.78299    587.629        0.3889         0.132      16
   7  -581.76417    581.046        0.3294         0.216      17
   8  -581.82251    575.184        0.1419         0.316      16
   9  -581.81612    576.406        0.3037        -0.073      16
  10  -581.83554    576.708        0.2202        -0.133      15
  11  -581.84349    565.863        0.2652         0.029      15
  12  -581.85576    571.031        0.1607         0.009      15
  13  -581.86083    567.028        0.1357         0.114      14
  14  -581.86813      569.3        0.0716        -0.022      15
  15  -581.86909    567.185        0.0645         0.014      16
  16  -581.88999    567.185        0.0649        -0.006      12
  17   -581.8716    555.862         0.177         0.476      17
  18  -581.86501    565.675        0.2103         0.066      16
  19  -581.87595     564.58        0.2212         0.093      14
  20  -581.88954    564.684        0.1121         0.043      14
  21  -581.88877     565.55        0.0929         0.038      14
  22   -581.8878    565.353        0.1096          0.07      14
  23  -581.88775    564.262        0.1063          0.03      14
  24   -581.8922    566.507        0.0894          0.01      14
  25  -581.89332    564.339        0.0809         0.055      16
  26  -581.89524    565.818        0.0294         0.052      15
  27  -581.89364    567.067         0.067          0.05      13
  28  -581.89502    568.893         0.039         -0.02      14
  29  -581.89513     568.16        0.0455        -0.037      14
  30  -581.89588    565.509        0.0246        -0.028      14
  31  -581.87844    552.465        0.1161         0.468      15
  32  -581.89565    562.655        0.0308         0.048      13
  33  -581.89516    560.888        0.0222         0.048      15
  34  -581.89423    558.742        0.0237         0.103      16
  35   -581.8953    560.034        0.0169         0.146      14
  36  -581.88929    569.491        0.0785        -0.157      15
  37  -581.89613     563.56        0.0254         0.015      18
  38   -581.8963    563.697        0.0285         0.029      16
  39  -581.89664    563.698         0.013          0.02      16

VASP's OSZICAR for S25, on the final 7×4×4 k-mesh:
       N       E                     dE             d eps       ncg     rms          rms(c)
DAV:   1    -0.582152109323E+03   -0.58215E+03   -0.47903E+00 23080   0.176E+01    0.454E+00
DAV:   2    -0.582105029360E+03    0.47080E-01   -0.41981E+00 29270   0.198E+01    0.482E+00
DAV:   3    -0.581864425174E+03    0.24060E+00   -0.17485E+00 26590   0.111E+01    0.169E+00
DAV:   4    -0.581857115529E+03    0.73096E-02   -0.25357E-01 25740   0.425E+00    0.136E+00
DAV:   5    -0.581855049995E+03    0.20655E-02   -0.58022E-02 24080   0.237E+00    0.106E+00
DAV:   6    -0.581854760908E+03    0.28909E-03   -0.20284E-02 25660   0.152E+00    0.590E-01
DAV:   7    -0.581854737226E+03    0.23682E-04   -0.15202E-02 27070   0.143E+00    0.315E-01
DAV:   8    -0.581853991404E+03    0.74582E-03   -0.75098E-03 30130   0.918E-01    0.167E-01
DAV:   9    -0.581854055537E+03   -0.64133E-04   -0.17461E-03 27380   0.338E-01    0.677E-02
DAV:  10    -0.581854061827E+03   -0.62900E-05   -0.29302E-04 28220   0.154E-01    0.438E-02
DAV:  11    -0.581854056336E+03    0.54912E-05   -0.58579E-05 22400   0.871E-02    0.272E-02
DAV:  12    -0.581854050574E+03    0.57623E-05   -0.16572E-05 11400   0.502E-02    0.953E-03
DAV:  13    -0.581854053100E+03   -0.25267E-05   -0.62267E-06  9860   0.296E-02
   1 F= -.58185405E+03 E0= -.58183076E+03  d E =-.465900E-01

S21, as DFT relaxed it:
P1; a 5.220, b 9.628, c 11.536, α 84.2, β 82.5, γ 88.9
Fr 0.176 0.205 0.552
Fr 0.970 0.790 0.843
Fr 0.673 0.785 0.507
Fr 0.471 0.205 0.889
Fr 0.290 0.786 0.179
Fr 0.795 0.207 0.223
Pd 0.987 0.499 0.375
Pd 0.390 0.523 0.772
Pd 0.790 0.532 0.172
Pd 0.890 0.472 0.776
Pd 0.684 0.461 0.579
Pd 0.586 0.518 0.974
Pd 0.087 0.477 0.978
Pd 0.183 0.529 0.573
Pd 0.291 0.460 0.178
Pd 0.487 0.491 0.375
Fr has 11 or 13 neighbours at 3.13–5.00 Å; Pd has 9 or 10 neighbours at 2.61–3.97 Å.

The relaxation of S21 on the coarser k-mesh, printed by the script:
step   energy/eV  volume/Å³  force/(eV/Å)  pressure/GPa  cycles
   1   -581.7555    629.416        0.3205        -0.847      13
   2  -581.73991    642.068        0.2682        -1.123      17
   3  -581.82341    620.887        0.1977        -0.353      16
   4  -581.81097     611.47        0.3151         0.159      16
   5   -581.8259    615.736         0.291         0.194      15
   6  -581.81703    612.735        0.3061         0.212      16
   7  -581.84413    612.268        0.2157         0.219      16
   8  -581.81652    618.153        0.2731        -0.341      17
   9  -581.85428    611.012        0.2019        -0.035      15
  10  -581.84965    609.732        0.2671         0.058      15
  11  -581.87086    608.886        0.2408         0.034      16
  12  -581.89033    605.199        0.1204         0.046      15
  13  -581.90558    598.818        0.1453         0.093      15
  14  -581.92533    593.116        0.1395          0.13      15
  15  -581.94139    587.039        0.1483         0.166      15
  16  -581.96016    580.979        0.1697         0.157      15
  17  -581.97607    574.773        0.1651         0.126      15
  18  -581.98748    568.819        0.1146         -0.01      15
  19  -581.96736    568.819         0.114         0.028      13
  20  -581.92731    557.499        0.2468         0.618      18
  21  -581.93457    570.073        0.2976        -0.105      16
  22  -581.92914    571.971        0.2678        -0.074      16
  23  -581.94883    569.671        0.2161         0.018      15
  24  -581.96217    569.685        0.1355          0.04      15
  25  -581.94971     572.19        0.1902         0.004      15
  26   -581.9683    571.195        0.0843        -0.029      14
  27  -581.97035    570.645        0.0812         0.036      14
  28  -581.96749    570.358        0.0767         0.073      15
  29  -581.97425    570.917         0.049         0.016      14
  30  -581.97331    572.251        0.0558         0.002      15
  31  -581.97493     571.57         0.029         0.021      14
  32  -581.97505    572.161        0.0261          0.01      17
  33  -581.97553    571.905        0.0112         0.006      16

VASP's OSZICAR for S21, on the final 7×4×3 k-mesh:
       N       E                     dE             d eps       ncg     rms          rms(c)
DAV:   1    -0.582150095690E+03   -0.58215E+03   -0.47354E+00 16950   0.177E+01    0.456E+00
DAV:   2    -0.582197504759E+03   -0.47409E-01   -0.55486E+00 21180   0.209E+01    0.534E+00
DAV:   3    -0.581856781473E+03    0.34072E+00   -0.11426E+00 19120   0.113E+01    0.169E+00
DAV:   4    -0.581875232763E+03   -0.18451E-01   -0.26649E-01 19730   0.333E+00    0.133E+00
DAV:   5    -0.581873336650E+03    0.18961E-02   -0.61105E-02 18440   0.291E+00    0.866E-01
DAV:   6    -0.581871526204E+03    0.18104E-02   -0.31641E-02 19480   0.205E+00    0.382E-01
DAV:   7    -0.581871483819E+03    0.42385E-04   -0.13006E-02 21880   0.120E+00    0.235E-01
DAV:   8    -0.581871270268E+03    0.21355E-03   -0.40162E-03 22400   0.702E-01    0.148E-01
DAV:   9    -0.581871362748E+03   -0.92479E-04   -0.14963E-03 22210   0.363E-01    0.862E-02
DAV:  10    -0.581871318568E+03    0.44180E-04   -0.43762E-04 19370   0.236E-01    0.303E-02
DAV:  11    -0.581871319717E+03   -0.11496E-05   -0.90563E-05 16950   0.655E-02    0.203E-02
DAV:  12    -0.581871316232E+03    0.34856E-05   -0.14167E-05  8910   0.511E-02
   1 F= -.58187132E+03 E0= -.58185022E+03  d E =-.421883E-01

S96, as DFT relaxed it:
P1; a 4.541, b 9.892, c 13.093, α 110.8, β 90.0, γ 90.2
Fr 0.232 0.768 0.997
Fr 0.732 0.755 0.674
Fr 0.734 0.794 0.328
Fr 0.229 0.191 0.294
Fr 0.729 0.179 0.971
Fr 0.226 0.153 0.641
Pd 0.730 0.515 0.044
Pd 0.231 0.531 0.350
Pd 0.230 0.488 0.738
Pd 0.730 0.458 0.230
Pd 0.230 0.432 0.925
Pd 0.730 0.415 0.618
Pd 0.730 0.459 0.830
Pd 0.730 0.476 0.435
Pd 0.230 0.470 0.533
Pd 0.230 0.488 0.139
Fr has 14 or 16 neighbours at 3.10–4.95 Å; Pd has 9 to 12 neighbours at 2.62–4.12 Å.

The relaxation of S96 on the coarser k-mesh, printed by the script:
step   energy/eV  volume/Å³  force/(eV/Å)  pressure/GPa  cycles
   1  -581.55386    683.386        0.2939        -0.944      14
   2  -581.55701    669.794        0.3728         -0.56      17
   3   -581.6406    657.172        0.2385        -0.024      16
   4  -581.68079    647.677        0.2393         0.232      17
   5  -581.66265    637.439        0.3809         0.283      16
   6  -581.70258    635.878        0.3169         0.168      17
   7  -581.73954    622.015        0.1943         0.237      16
   8  -581.77314    612.988        0.1572         0.093      16
   9  -581.79538    599.846        0.1609         0.149      16
  10  -581.81157    588.022        0.1653         0.181      16
  11  -581.82758    576.684         0.143         0.168      16
  12   -581.8422    565.373        0.1132         0.131      16
  13  -581.85358     555.87         0.059         0.024      16
  14  -581.86264    549.643        0.0796        -0.116      15
  15  -581.86524      542.7        0.0986          0.02      15
  16  -581.86984    550.838         0.054        -0.007      16
  17  -581.87133    549.443        0.0563         0.049      14
  18  -581.87273    550.757        0.0281         0.027      15
  19  -581.87267    552.631        0.0259        -0.007      15
  20  -581.87322    551.541        0.0167        -0.042      15
  21  -581.87187    551.541        0.0307         0.056      15
  22  -581.83568    562.617         0.256        -0.626      17
  23  -581.86694    553.521        0.1425         0.001      17
  24  -581.86962    552.408         0.083         0.104      14
  25  -581.86843     553.97        0.0997         0.047      14
  26  -581.87232    554.656         0.071         0.019      15
  27  -581.87292    554.507        0.0628         0.049      15
  28  -581.87137    555.092        0.0974         0.031      14
  29   -581.8735    553.586        0.0499         0.055      15
  30  -581.87273    554.707        0.0567         0.041      15
  31  -581.87454    554.952         0.031         0.032      15
  32   -581.8744    555.165        0.0369         0.032      17
  33  -581.87479    554.782        0.0098          0.04      16
  34  -581.83791    554.782        0.0978         0.015      14
  35  -581.78281    543.739        0.3291         0.676      15
  36  -581.82351    552.973        0.1522         0.167      17
  37  -581.83909    555.467        0.0865        -0.043      15
  38  -581.83837    552.112         0.126         0.063      14
  39  -581.83233    553.494         0.124         0.015      15
  40  -581.82404     551.26        0.1917         0.198      15
  41  -581.84209    552.333        0.0956         0.053      15
  42    -581.845    552.663        0.0475         0.057      14
  43  -581.84544    553.644        0.0338         0.023      15
  44  -581.84614    553.096        0.0213        -0.027      16
  45  -581.84602    551.562        0.0392        -0.026      15
  46  -581.84515     548.71        0.0574         0.198      17
  47  -581.84653    550.159        0.0337           0.1      17
  48  -581.84664    549.709        0.0271         0.061      16
  49  -581.84713    549.728        0.0185         0.008      15

VASP's OSZICAR for S96, on the final 7×4×3 k-mesh:
       N       E                     dE             d eps       ncg     rms          rms(c)
DAV:   1    -0.582391338208E+03   -0.58239E+03   -0.58739E+00 17960   0.207E+01    0.542E+00
DAV:   2    -0.583325962157E+03   -0.93462E+00   -0.12109E+01 20080   0.335E+01    0.994E+00
DAV:   3    -0.581824800713E+03    0.15012E+01   -0.58871E+00 19030   0.201E+01    0.239E+00
DAV:   4    -0.581871747553E+03   -0.46947E-01   -0.70598E-01 20530   0.538E+00    0.170E+00
DAV:   5    -0.581872895239E+03   -0.11477E-02   -0.96331E-02 21380   0.203E+00    0.124E+00
DAV:   6    -0.581871602761E+03    0.12925E-02   -0.27337E-02 20080   0.177E+00    0.767E-01
DAV:   7    -0.581871818176E+03   -0.21541E-03   -0.35004E-02 18880   0.223E+00    0.547E-01
DAV:   8    -0.581869171701E+03    0.26465E-02   -0.21419E-02 19620   0.150E+00    0.263E-01
DAV:   9    -0.581868936851E+03    0.23485E-03   -0.57962E-03 23060   0.701E-01    0.154E-01
DAV:  10    -0.581869051623E+03   -0.11477E-03   -0.11699E-03 19300   0.243E-01    0.956E-02
DAV:  11    -0.581869076125E+03   -0.24502E-04   -0.22758E-04 21870   0.118E-01    0.535E-02
DAV:  12    -0.581869073006E+03    0.31188E-05   -0.57033E-05 15520   0.105E-01    0.286E-02
DAV:  13    -0.581869065784E+03    0.72221E-05   -0.12141E-05  7470   0.559E-02    0.192E-02
DAV:  14    -0.581869062141E+03    0.36431E-05   -0.11820E-05  8040   0.307E-02
   1 F= -.58186906E+03 E0= -.58184713E+03  d E =-.438704E-01

S60, as DFT relaxed it:
P-1; a 5.239, b 10.758, c 11.518, α 63.3, β 82.4, γ 78.2
Fr 2i 0.654 0.208 0.455
Fr 2i 0.339 0.205 0.121
Fr 2i 0.029 0.208 0.784
Pd 2i 0.936 0.535 0.686
Pd 2i 0.543 0.535 0.286
Pd 2i 0.749 0.504 0.498
Pd 2i 0.658 0.479 0.907
Pd 2i 0.855 0.480 0.109
Fr has 11 or 13 neighbours at 3.12–5.00 Å; Pd has 9 or 10 neighbours at 2.62–3.90 Å.

The relaxation of S60 on the coarser k-mesh, printed by the script:
step   energy/eV  volume/Å³  force/(eV/Å)  pressure/GPa  cycles
   1  -581.64183    693.615        0.3097         -0.74      14
   2  -581.62871     707.56        0.3214        -0.957      17
   3  -581.70548    680.766        0.2329        -0.428      17
   4  -581.75558     665.12        0.2231        -0.129      16
   5  -581.79816    650.977        0.1248         0.071      15
   6  -581.82952    637.441        0.0917         0.193      16
   7  -581.85623    625.076        0.0894         0.263      16
   8   -581.8762    612.488        0.0955         0.346      14
   9  -581.89698    601.443        0.1063         0.289      15
  10  -581.91193    590.666         0.105          0.16      14
  11  -581.92125    580.344        0.1015         0.066      15
  12  -581.93074    574.243        0.1001        -0.084      15
  13  -581.93316    560.776        0.0812          0.17      15
  14   -581.9369    573.615        0.1004         0.002      16
  15  -581.93873    573.761        0.0376        -0.043      16
  16  -581.93994     571.91         0.033        -0.028      17
  17  -581.94036    569.907        0.0376         0.039      16
  18  -581.88519    569.907        0.0837         0.019      13
  19  -581.87016    581.374        0.1315        -0.389      16
  20  -581.81989    563.387        0.4788         0.416      16
  21  -581.84614    564.818        0.2673         0.176      15
  22  -581.85689      572.4        0.2309        -0.142      17
  23  -581.87963    567.897        0.1485         0.046      15
  24  -581.87171    567.827        0.3285         0.079      14
  25  -581.85576    566.821        0.3165         0.031      14
  26  -581.88249    568.302        0.1524        -0.031      15
  27  -581.88511    567.514        0.1463         0.034      16
  28   -581.8916    567.398         0.088         0.023      14
  29  -581.88678    566.891        0.1678          0.04      14
  30  -581.89517    568.285        0.0282        -0.004      14
  31  -581.89463    567.132         0.054         0.054      14
  32  -581.89646    567.591        0.0144         0.069      14
  33  -581.89592    569.549        0.0296         0.067      13
  34  -581.87312    582.726         0.127        -0.455      16
  35  -581.89471    571.784        0.0259        -0.113      16
  36  -581.89571    570.445         0.016        -0.138      15
  37  -581.89589     569.74        0.0118        -0.074      15
  38  -581.89636     568.36        0.0277        -0.126      13
  39  -581.87413    555.654        0.1908         0.305      15
  40  -581.89624    565.858        0.0449          0.04      16
  41  -581.89656    566.493        0.0273         0.049      16
  42   -581.8961    568.914        0.0159        -0.036      16
  43  -581.89669    567.593        0.0082        -0.074      15
  44  -581.89681    566.923        0.0123        -0.015      16

VASP's OSZICAR for S60, on the final 7×4×4 k-mesh:
       N       E                     dE             d eps       ncg     rms          rms(c)
DAV:   1    -0.582186284798E+03   -0.58219E+03   -0.49218E+00 23110   0.176E+01    0.461E+00
DAV:   2    -0.582181181311E+03    0.51035E-02   -0.48201E+00 28690   0.212E+01    0.523E+00
DAV:   3    -0.581866510039E+03    0.31467E+00   -0.22617E+00 26320   0.128E+01    0.181E+00
DAV:   4    -0.581856805251E+03    0.97048E-02   -0.29931E-01 25750   0.440E+00    0.137E+00
DAV:   5    -0.581855717029E+03    0.10882E-02   -0.65760E-02 24100   0.237E+00    0.108E+00
DAV:   6    -0.581855754060E+03   -0.37032E-04   -0.26867E-02 26690   0.171E+00    0.682E-01
DAV:   7    -0.581856093917E+03   -0.33986E-03   -0.27346E-02 25710   0.194E+00    0.427E-01
DAV:   8    -0.581854361952E+03    0.17320E-02   -0.10880E-02 29910   0.113E+00    0.198E-01
DAV:   9    -0.581854468427E+03   -0.10647E-03   -0.23178E-03 28170   0.340E-01    0.788E-02
DAV:  10    -0.581854478279E+03   -0.98519E-05   -0.31744E-04 28360   0.136E-01    0.522E-02
DAV:  11    -0.581854476819E+03    0.14593E-05   -0.51876E-05 21190   0.916E-02    0.315E-02
DAV:  12    -0.581854475513E+03    0.13069E-05   -0.19590E-05 11970   0.700E-02
   1 F= -.58185448E+03 E0= -.58183117E+03  d E =-.466035E-01

S86, as DFT relaxed it:
P1; a 5.239, b 10.669, c 11.519, α 64.2, β 82.4, γ 78.1
Fr 0.569 0.233 0.335
Fr 0.238 0.819 0.439
Fr 0.529 0.819 0.777
Fr 0.920 0.231 0.668
Fr 0.882 0.816 0.108
Fr 0.213 0.230 0.005
Pd 0.592 0.495 0.834
Pd 0.180 0.514 0.427
Pd 0.783 0.514 0.029
Pd 0.990 0.488 0.238
Pd 0.383 0.496 0.635
Pd 0.865 0.554 0.613
Pd 0.467 0.561 0.210
Pd 0.277 0.534 0.021
Pd 0.073 0.554 0.811
Pd 0.674 0.536 0.418
Fr has 12 or 14 neighbours at 3.11–5.10 Å; Pd has 9 or 10 neighbours at 2.63–3.98 Å.

The relaxation of S86 on the coarser k-mesh, printed by the script:
step   energy/eV  volume/Å³  force/(eV/Å)  pressure/GPa  cycles
   1  -581.58339    678.471        0.3095        -0.759      14
   2  -581.58687    664.956         0.373        -0.594      15
   3  -581.65539    651.258        0.2715        -0.339      15
   4  -581.70154    637.434        0.2528        -0.148      15
   5  -581.74274    624.235        0.2299         0.018      15
   6  -581.77793    612.157        0.1559         0.134      15
   7  -581.81481    602.548        0.1103         0.105      15
   8  -581.83575    590.384        0.0881          0.21      15
   9  -581.85277    580.965         0.061          0.19      15
  10  -581.86417    570.493        0.0669         0.228      15
  11  -581.86664    569.204        0.0931         0.073      13
  12  -581.86906    566.195        0.0528         0.144      14
  13  -581.86352    579.289        0.0959        -0.107      16
  14  -581.86801    571.282        0.0327         0.086      15
  15  -581.89178    566.195         0.051         0.117      13
  16  -581.86032    577.552        0.2015         -0.33      16
  17  -581.89088    567.597        0.0931        -0.045      16
  18  -581.88917    567.601        0.0896        -0.014      15
  19  -581.87949    565.361        0.1618          0.01      14
  20  -581.88975    566.949        0.0856        -0.086      15
  21  -581.89147     567.41        0.0753        -0.029      14
  22   -581.8839    568.558        0.1318        -0.071      15
  23  -581.88584    565.664        0.1058        -0.047      14
  24  -581.89278    566.496        0.0443        -0.042      15
  25  -581.89365    566.783        0.0384             0      14
  26  -581.89362    566.096        0.0508         0.073      15
  27  -581.89425    566.655        0.0152         0.019      17

VASP's OSZICAR for S86, on the final 7×4×3 k-mesh:
       N       E                     dE             d eps       ncg     rms          rms(c)
DAV:   1    -0.582120353576E+03   -0.58212E+03   -0.45823E+00 16380   0.161E+01    0.431E+00
DAV:   2    -0.582072965049E+03    0.47389E-01   -0.38970E+00 21610   0.185E+01    0.428E+00
DAV:   3    -0.581870927749E+03    0.20204E+00   -0.13745E+00 19320   0.111E+01    0.161E+00
DAV:   4    -0.581863976303E+03    0.69514E-02   -0.20602E-01 19070   0.381E+00    0.138E+00
DAV:   5    -0.581862115678E+03    0.18606E-02   -0.46235E-02 17940   0.208E+00    0.104E+00
DAV:   6    -0.581862378635E+03   -0.26296E-03   -0.19557E-02 19350   0.168E+00    0.613E-01
DAV:   7    -0.581860895174E+03    0.14835E-02   -0.10701E-02 20260   0.125E+00    0.214E-01
DAV:   8    -0.581861098114E+03   -0.20294E-03   -0.38348E-03 23040   0.552E-01    0.128E-01
DAV:   9    -0.581861031726E+03    0.66388E-04   -0.86181E-04 20860   0.300E-01    0.789E-02
DAV:  10    -0.581861042465E+03   -0.10739E-04   -0.20205E-04 20660   0.134E-01    0.571E-02
DAV:  11    -0.581861039553E+03    0.29125E-05   -0.59214E-05 15540   0.920E-02    0.274E-02
DAV:  12    -0.581861041745E+03   -0.21925E-05   -0.15457E-05  7940   0.559E-02
   1 F= -.58186104E+03 E0= -.58183971E+03  d E =-.426690E-01

Fr, as DFT relaxed it:
Im-3m; a 6.094, b 6.094, c 6.094, α 90.0, β 90.0, γ 90.0
Fr 2a 0.000 0.000 0.000
.

The relaxation of Fr on the coarser k-mesh, printed by the script:
step  energy/eV  volume/Å³  force/(eV/Å)  pressure/GPa  cycles
   1  -61.92641    117.197             0         -0.08       9
   2  -61.92717    114.869             0        -0.043      10
   3  -61.92736     113.18             0        -0.013       8

VASP's OSZICAR for Fr, on the final 8×8×8 k-mesh:
       N       E                     dE             d eps       ncg     rms          rms(c)
DAV:   1    -0.619122200298E+02   -0.61912E+02   -0.18160E-01  1856   0.104E+00    0.415E-01
DAV:   2    -0.619178625889E+02   -0.56426E-02   -0.31104E-02  3040   0.328E-01    0.357E-01
DAV:   3    -0.619187784828E+02   -0.91589E-03   -0.94415E-04  2000   0.898E-02    0.187E-01
DAV:   4    -0.619192630999E+02   -0.48462E-03   -0.59501E-04  2224   0.684E-02    0.155E-02
DAV:   5    -0.619193522438E+02   -0.89144E-04   -0.14822E-04  2000   0.398E-02    0.920E-03
DAV:   6    -0.619193598780E+02   -0.76342E-05   -0.14868E-05  2288   0.139E-02    0.357E-03
DAV:   7    -0.619193600234E+02   -0.14545E-06   -0.15932E-06  2000   0.462E-03
   1 F= -.61919360E+02 E0= -.61914466E+02  d E =-.978722E-02
